# HSE06 under pressure for S492: V2CrGeF20

Its self-consistent runs, the preliminary ones and those for corrections included. Energies and band edges depend on the cutoff and k-points, and different programs and functionals share no zero. A gap that is reported also takes in k-points off these meshes
| Program | Functional | Cutoff (eV) | Cell | Å³/atom | k-points | Energy (eV) | Band edges on its mesh (eV) | Pressure (GPa) | Largest force (eV/Å) |
| --- | --- | --- | --- | --- | --- | --- | --- | --- | --- |
| Our DFT code | r2scan+rvv10 | 500 | Cr1Ge1V2F20 | 12.077 | 71 | −29709.12308 | 0.5219 1.7558 | −0.034 | 0.0013 |
| Our DFT code | r2scan+rvv10 | 500 | Cr1Ge1V2F20 | 12.198 | 71 | −29709.11893 | 0.4217 1.6497 | −0.208 | 0.0012 |
| Our DFT code | r2scan+rvv10 | 500 | Cr1Ge1V2F20 | 12.198 | 71 | −29709.11990 | 0.4084 1.6495 | −0.187 | 0.0017 |
| Our DFT code | r2scan+rvv10 | 500 | Cr1Ge1V2F20 | 12.198 | 71 | −29709.12007 | 0.4179 1.6415 | −0.222 | 0.0020 |
| Our DFT code | r2scan+rvv10 | 500 | Cr1Ge1V2F20 | 12.077 | 71 | −29709.11898 | 0.5144 1.7586 | −0.022 | 0.0008 |
| Our DFT code | r2scan+rvv10 | 500 | Cr1Ge1V2F20 | 12.077 | 71 | −29709.12088 | 0.5157 1.7593 | −0.046 | 0.0010 |
| Our DFT code | r2scan+rvv10 | 500 | Cr1Ge1V2F20 | 12.077 | 71 | −29709.12091 | 0.5392 1.7517 | −0.040 | 0.0010 |
| Our DFT code | r2scan+rvv10 | 500 | Cr1Ge1V2F20 | 11.838 | 71 | −29709.11746 | 0.7426 1.9769 | 0.365 | 0.0017 |
| Our DFT code | r2scan+rvv10 | 500 | Cr1Ge1V2F20 | 12.321 | 71 | −29709.11535 | 0.3081 1.5406 | −0.361 | 0.0010 |
| Our DFT code | r2scan+rvv10 | 500 | Cr1Ge1V2F20 | 11.838 | 71 | −29709.11744 | 0.7417 1.9775 | 0.365 | 0.0016 |
| Our DFT code | r2scan+rvv10 | 500 | Cr1Ge1V2F20 | 12.321 | 71 | −29709.11541 | 0.3088 1.5400 | −0.362 | 0.0010 |
| Our DFT code | hse06 | 500 | Cr1Ge1V2F20 | 12.077 | 26 | −29657.11535 | −0.5502 1.9767 |  |  |
| Our DFT code | r2scan+rvv10 | 500 | Cr1Ge1V2F20 | 11.838 | 18 | −29709.11746 | 0.7428 1.9775 |  |  |
| Our DFT code | r2scan+rvv10 | 500 | Cr1Ge1V2F20 | 12.077 | 18 | −29709.12306 | 0.5227 1.7558 |  |  |
| Our DFT code | r2scan+rvv10 | 500 | Cr1Ge1V2F20 | 12.321 | 18 | −29709.11539 | 0.3089 1.5400 |  |  |
| Our DFT code | hse06 | 500 | Cr1Ge1V2F20 | 11.838 | 26 | −29657.01152 | −0.3379 2.1898 |  |  |
| Our DFT code | hse06 | 500 | Cr1Ge1V2F20 | 12.077 | 26 | −29657.12766 | −0.5604 1.9701 |  |  |
| Our DFT code | hse06 | 500 | Cr1Ge1V2F20 | 12.321 | 26 | −29657.22802 | −0.7773 1.7559 |  |  |
